# More states and competing phases in DFT: KTl2Zn12Ag6Au3F36

DFT here is VASP in r²SCAN+rVV10.

S2, as DFT relaxed it:
P1; a 7.420, b 9.108, c 12.495, α 86.9, β 86.7, γ 66.4
K 0.229 0.270 0.459
Tl 0.552 0.947 0.957
Tl 0.901 0.593 0.955
Zn 0.246 0.524 0.714
Zn 0.210 0.016 0.204
Zn 0.744 0.524 0.708
Zn 0.712 0.017 0.208
Zn 0.579 0.192 0.711
Zn 0.541 0.682 0.204
Zn 0.079 0.191 0.710
Zn 0.043 0.683 0.207
Zn 0.915 0.860 0.712
Zn 0.878 0.349 0.206
Zn 0.412 0.858 0.708
Zn 0.379 0.351 0.209
Ag 0.567 0.433 0.961
Ag 0.569 0.928 0.458
Ag 0.897 0.109 0.952
Ag 0.888 0.613 0.459
Ag 0.226 0.771 0.959
Ag 0.239 0.276 0.973
Au 0.392 0.607 0.459
Au 0.729 0.271 0.459
Au 0.064 0.934 0.457
F 0.894 0.348 0.817
F 0.519 0.164 0.312
F 0.244 0.016 0.364
F 0.261 0.513 0.871
F 0.945 0.626 0.729
F 0.511 0.915 0.188
F 0.884 0.334 0.049
F 0.213 0.526 0.553
F 0.939 0.376 0.605
F 0.559 0.195 0.099
F 0.242 0.784 0.221
F 0.544 0.426 0.690
F 0.229 0.014 0.817
F 0.846 0.832 0.313
F 0.568 0.690 0.363
F 0.576 0.207 0.868
F 0.280 0.290 0.722
F 0.841 0.584 0.187
F 0.197 0.030 0.047
F 0.567 0.171 0.551
F 0.276 0.038 0.604
F 0.899 0.863 0.101
F 0.579 0.447 0.223
F 0.879 0.094 0.695
F 0.558 0.679 0.815
F 0.180 0.504 0.313
F 0.891 0.370 0.366
F 0.931 0.867 0.868
F 0.615 0.958 0.729
F 0.179 0.250 0.195
F 0.522 0.674 0.049
F 0.888 0.851 0.553
F 0.610 0.709 0.603
F 0.228 0.524 0.100
F 0.911 0.116 0.227
F 0.214 0.756 0.695
K has 8 F at 2.62–2.65 Å; Tl has 10 F at 2.62–3.13 Å; Zn has 6 F at 1.96–2.08 Å; Ag has 7 or 8 F at 2.34–2.83 Å (uncounted ones from 2.83); Au has 2 F at 2.05 Å.

The relaxation of S2 on the coarser k-mesh, printed by the script:
step   energy/eV  volume/Å³  force/(eV/Å)  pressure/GPa  cycles
   1  -702.52392    775.526        0.3518         0.206      11
   2  -702.57613    772.135        0.0449        -0.001      14
   3   -702.5794    772.195        0.0251             0      13

VASP's OSZICAR for S2, on the final 4×3×2 k-mesh:
       N       E                     dE             d eps       ncg     rms          rms(c)
DAV:   1    -0.703067424008E+03   -0.70307E+03   -0.13670E+01 16215   0.208E+01    0.732E+00
DAV:   2    -0.702587285632E+03    0.48014E+00   -0.19351E+00 16650   0.196E+01    0.463E+00
DAV:   3    -0.702576155207E+03    0.11130E-01   -0.41149E-01 18180   0.870E+00    0.252E+00
DAV:   4    -0.702571209430E+03    0.49458E-02   -0.93126E-02 16545   0.658E+00    0.321E-01
DAV:   5    -0.702569665545E+03    0.15439E-02   -0.14484E-02 15390   0.309E+00    0.102E-01
DAV:   6    -0.702570320207E+03   -0.65466E-03   -0.50063E-03 17955   0.536E-01    0.120E-01
DAV:   7    -0.702570416237E+03   -0.96030E-04   -0.98552E-04 11205   0.278E-01    0.102E-01
DAV:   8    -0.702570498746E+03   -0.82509E-04   -0.65720E-04 10980   0.744E-01    0.676E-02
DAV:   9    -0.702570657602E+03   -0.15886E-03   -0.39133E-04 14010   0.329E-01    0.607E-02
DAV:  10    -0.702570527850E+03    0.12975E-03   -0.16213E-04 10620   0.356E-01    0.399E-02
DAV:  11    -0.702570470446E+03    0.57404E-04   -0.10615E-04 10605   0.315E-01    0.212E-02
DAV:  12    -0.702570459341E+03    0.11105E-04   -0.23310E-05  7785   0.103E-01
   1 F= -.70257046E+03 E0= -.70257046E+03  d E =-.386405E-12

S4, as DFT relaxed it:
P1; a 7.420, b 9.110, c 12.489, α 86.9, β 86.5, γ 66.4
K 0.894 0.604 0.458
Tl 0.549 0.945 0.955
Tl 0.902 0.592 0.955
Zn 0.912 0.861 0.710
Zn 0.209 0.017 0.201
Zn 0.409 0.858 0.707
Zn 0.711 0.016 0.206
Zn 0.245 0.523 0.713
Zn 0.540 0.682 0.206
Zn 0.742 0.525 0.708
Zn 0.043 0.684 0.206
Zn 0.575 0.193 0.713
Zn 0.880 0.347 0.204
Zn 0.076 0.192 0.710
Zn 0.380 0.351 0.209
Ag 0.566 0.436 0.961
Ag 0.234 0.261 0.459
Ag 0.893 0.107 0.952
Ag 0.553 0.947 0.457
Ag 0.226 0.771 0.958
Ag 0.241 0.277 0.972
Au 0.060 0.941 0.456
Au 0.393 0.603 0.459
Au 0.730 0.267 0.458
F 0.556 0.681 0.815
F 0.515 0.166 0.313
F 0.236 0.025 0.361
F 0.929 0.866 0.865
F 0.610 0.959 0.728
F 0.509 0.916 0.186
F 0.883 0.334 0.048
F 0.880 0.859 0.550
F 0.605 0.710 0.603
F 0.561 0.196 0.099
F 0.240 0.785 0.221
F 0.211 0.756 0.690
F 0.889 0.350 0.817
F 0.844 0.835 0.311
F 0.556 0.701 0.365
F 0.259 0.519 0.870
F 0.944 0.626 0.723
F 0.842 0.582 0.192
F 0.194 0.026 0.044
F 0.230 0.505 0.552
F 0.942 0.372 0.604
F 0.898 0.860 0.098
F 0.581 0.447 0.225
F 0.544 0.426 0.692
F 0.225 0.012 0.815
F 0.182 0.500 0.311
F 0.910 0.349 0.364
F 0.573 0.208 0.870
F 0.276 0.290 0.729
F 0.181 0.250 0.187
F 0.525 0.673 0.050
F 0.553 0.184 0.553
F 0.273 0.042 0.603
F 0.229 0.525 0.099
F 0.910 0.115 0.223
F 0.874 0.096 0.695
K has 8 F at 2.61–2.64 Å; Tl has 10 F at 2.62–3.09 Å; Zn has 6 F at 1.96–2.09 Å; Ag has 8 F at 2.37–3.03 Å; Au has 2 F at 2.05–2.06 Å.

The relaxation of S4 on the coarser k-mesh, printed by the script:
step   energy/eV  volume/Å³  force/(eV/Å)  pressure/GPa  cycles
   1  -702.52163    775.059        0.3559         0.207      12
   2   -702.5743    771.741        0.0426         0.009      14
   3  -702.57748    771.761        0.0163         0.016      15

VASP's OSZICAR for S4, on the final 4×3×2 k-mesh:
       N       E                     dE             d eps       ncg     rms          rms(c)
DAV:   1    -0.703076463463E+03   -0.70308E+03   -0.13871E+01 16305   0.219E+01    0.741E+00
DAV:   2    -0.702585439641E+03    0.49102E+00   -0.20469E+00 16500   0.214E+01    0.464E+00
DAV:   3    -0.702573854302E+03    0.11585E-01   -0.50472E-01 17250   0.113E+01    0.251E+00
DAV:   4    -0.702567836236E+03    0.60181E-02   -0.11077E-01 16275   0.767E+00    0.409E-01
DAV:   5    -0.702566717766E+03    0.11185E-02   -0.15978E-02 16110   0.296E+00    0.105E-01
DAV:   6    -0.702567558618E+03   -0.84085E-03   -0.64823E-03 16500   0.581E-01    0.112E-01
DAV:   7    -0.702567667933E+03   -0.10931E-03   -0.10783E-03 11385   0.340E-01    0.880E-02
DAV:   8    -0.702567805928E+03   -0.13800E-03   -0.80285E-04 11220   0.914E-01    0.453E-02
DAV:   9    -0.702567842544E+03   -0.36615E-04   -0.16146E-04 11700   0.156E-01    0.357E-02
DAV:  10    -0.702567791759E+03    0.50785E-04   -0.49836E-05  9525   0.250E-01    0.220E-02
DAV:  11    -0.702567769961E+03    0.21798E-04   -0.75766E-05 10380   0.272E-01    0.669E-03
DAV:  12    -0.702567765191E+03    0.47699E-05   -0.10549E-05  6900   0.407E-02
   1 F= -.70256777E+03 E0= -.70256777E+03  d E =-.776342E-20

S5, as DFT relaxed it:
P1; a 7.414, b 9.099, c 12.585, α 85.6, β 86.6, γ 66.6
K 0.149 0.347 0.457
Tl 0.805 0.695 0.458
Tl 0.478 0.020 0.957
Zn 0.168 0.595 0.720
Zn 0.792 0.441 0.196
Zn 0.670 0.593 0.714
Zn 0.291 0.441 0.202
Zn 0.505 0.266 0.713
Zn 0.123 0.106 0.200
Zn 0.007 0.260 0.714
Zn 0.622 0.110 0.202
Zn 0.837 0.931 0.718
Zn 0.453 0.770 0.199
Zn 0.335 0.929 0.713
Zn 0.954 0.775 0.200
Ag 0.146 0.849 0.962
Ag 0.484 0.014 0.458
Ag 0.149 0.356 0.965
Ag 0.481 0.517 0.956
Ag 0.813 0.188 0.955
Ag 0.806 0.681 0.950
Au 0.310 0.687 0.460
Au 0.647 0.346 0.455
Au 0.983 0.020 0.458
F 0.828 0.416 0.821
F 0.102 0.589 0.304
F 0.813 0.435 0.357
F 0.160 0.590 0.876
F 0.867 0.697 0.726
F 0.093 0.339 0.188
F 0.452 0.753 0.044
F 0.157 0.587 0.560
F 0.862 0.443 0.611
F 0.134 0.620 0.094
F 0.824 0.207 0.215
F 0.467 0.500 0.697
F 0.152 0.077 0.820
F 0.430 0.250 0.308
F 0.160 0.099 0.360
F 0.510 0.281 0.869
F 0.207 0.359 0.731
F 0.422 0.005 0.182
F 0.798 0.447 0.040
F 0.484 0.253 0.554
F 0.201 0.114 0.607
F 0.470 0.290 0.095
F 0.154 0.874 0.212
F 0.803 0.164 0.703
F 0.490 0.747 0.821
F 0.762 0.927 0.305
F 0.461 0.787 0.358
F 0.851 0.915 0.875
F 0.537 0.031 0.733
F 0.753 0.676 0.188
F 0.107 0.121 0.042
F 0.803 0.946 0.558
F 0.523 0.784 0.610
F 0.805 0.958 0.095
F 0.494 0.534 0.219
F 0.135 0.829 0.700
K has 8 F at 2.62–2.73 Å; Tl has 8 or 10 F at 2.64–3.10 Å; Zn has 6 F at 1.96–2.09 Å; Ag has 5 to 8 F at 2.33–2.88 Å (uncounted ones from 2.82); Au has 2 F at 2.04–2.05 Å.

The relaxation of S5 on the coarser k-mesh, printed by the script:
step   energy/eV  volume/Å³  force/(eV/Å)  pressure/GPa  cycles
   1  -702.50079    781.039        0.3555         0.165      13
   2  -702.47361    766.268        0.3595         1.724      12
   3   -702.5557    776.367        0.0329          0.08      16

VASP's OSZICAR for S5, on the final 4×3×2 k-mesh:
       N       E                     dE             d eps       ncg     rms          rms(c)
DAV:   1    -0.703061317714E+03   -0.70306E+03   -0.13850E+01 15960   0.206E+01    0.752E+00
DAV:   2    -0.702562315245E+03    0.49900E+00   -0.19501E+00 16515   0.200E+01    0.461E+00
DAV:   3    -0.702554551648E+03    0.77636E-02   -0.43807E-01 18555   0.881E+00    0.250E+00
DAV:   4    -0.702548345807E+03    0.62058E-02   -0.86731E-02 16680   0.642E+00    0.348E-01
DAV:   5    -0.702547323743E+03    0.10221E-02   -0.12697E-02 15495   0.273E+00    0.126E-01
DAV:   6    -0.702548070182E+03   -0.74644E-03   -0.50659E-03 16200   0.483E-01    0.105E-01
DAV:   7    -0.702548119408E+03   -0.49226E-04   -0.58553E-04 11430   0.219E-01    0.901E-02
DAV:   8    -0.702548168844E+03   -0.49436E-04   -0.39449E-04 10860   0.621E-01    0.570E-02
DAV:   9    -0.702548233326E+03   -0.64482E-04   -0.21393E-04 12915   0.208E-01    0.421E-02
DAV:  10    -0.702548156203E+03    0.77123E-04   -0.95551E-05  9960   0.302E-01    0.263E-02
DAV:  11    -0.702548137947E+03    0.18256E-04   -0.34598E-05  8490   0.176E-01    0.149E-02
DAV:  12    -0.702548126546E+03    0.11401E-04   -0.99213E-06  6780   0.898E-02
   1 F= -.70254813E+03 E0= -.70254813E+03  d E =-.188988E-16

S7, as DFT relaxed it:
P1; a 7.415, b 9.103, c 12.896, α 95.0, β 99.2, γ 113.5
K 0.121 0.618 0.043
Tl 0.467 0.965 0.042
Tl 0.625 0.121 0.542
Zn 0.859 0.620 0.303
Zn 0.726 0.952 0.783
Zn 0.354 0.619 0.298
Zn 0.225 0.956 0.785
Zn 0.523 0.293 0.303
Zn 0.387 0.621 0.782
Zn 0.023 0.289 0.302
Zn 0.889 0.623 0.788
Zn 0.186 0.956 0.303
Zn 0.057 0.288 0.786
Zn 0.689 0.952 0.298
Zn 0.559 0.292 0.788
Ag 0.622 0.622 0.542
Ag 0.291 0.783 0.535
Ag 0.288 0.291 0.543
Ag 0.952 0.463 0.551
Ag 0.959 0.953 0.547
Ag 0.787 0.286 0.045
Au 0.288 0.291 0.044
Au 0.959 0.959 0.044
Au 0.624 0.615 0.043
F 0.121 0.435 0.193
F 0.339 0.102 0.680
F 0.675 0.884 0.629
F 0.822 0.558 0.142
F 0.162 0.726 0.314
F 0.423 0.854 0.775
F 0.077 0.336 0.946
F 0.918 0.670 0.461
F 0.241 0.478 0.406
F 0.452 0.145 0.891
F 0.693 0.723 0.803
F 0.555 0.522 0.286
F 0.802 0.107 0.197
F 0.009 0.764 0.680
F 0.326 0.577 0.625
F 0.501 0.250 0.144
F 0.828 0.392 0.321
F 0.084 0.517 0.775
F 0.773 0.024 0.941
F 0.567 0.357 0.458
F 0.910 0.137 0.406
F 0.114 0.807 0.890
F 0.361 0.394 0.800
F 0.220 0.185 0.286
F 0.462 0.768 0.195
F 0.673 0.436 0.681
F 0.021 0.251 0.628
F 0.148 0.895 0.144
F 0.493 0.061 0.313
F 0.751 0.181 0.767
F 0.424 0.669 0.943
F 0.226 0.997 0.459
F 0.572 0.810 0.407
F 0.787 0.469 0.894
F 0.030 0.059 0.797
F 0.881 0.846 0.285
K has 8 F at 2.63–2.73 Å; Tl has 8 or 10 F at 2.64–3.11 Å; Zn has 6 F at 1.96–2.08 Å; Ag has 6 to 8 F at 2.34–2.85 Å (uncounted ones from 2.84); Au has 2 F at 2.04–2.05 Å.

The relaxation of S7 on the coarser k-mesh, printed by the script:
step   energy/eV  volume/Å³  force/(eV/Å)  pressure/GPa  cycles
   1  -702.48809     781.09        0.3568         0.143       9
   2  -702.45846    766.201        0.3625         1.673      14
   3  -702.54218     776.58         0.046         0.035      15
   4  -702.54513     775.99         0.031         0.166      12
   5  -702.54706    777.172        0.0274        -0.043      13

VASP's OSZICAR for S7, on the final 4×3×2 k-mesh:
       N       E                     dE             d eps       ncg     rms          rms(c)
DAV:   1    -0.703059150558E+03   -0.70306E+03   -0.13811E+01 15945   0.206E+01    0.749E+00
DAV:   2    -0.702560574426E+03    0.49858E+00   -0.19347E+00 16290   0.199E+01    0.461E+00
DAV:   3    -0.702552540645E+03    0.80338E-02   -0.43163E-01 18660   0.844E+00    0.252E+00
DAV:   4    -0.702546742824E+03    0.57978E-02   -0.85259E-02 16725   0.610E+00    0.332E-01
DAV:   5    -0.702545613265E+03    0.11296E-02   -0.12222E-02 15420   0.274E+00    0.124E-01
DAV:   6    -0.702546318005E+03   -0.70474E-03   -0.47439E-03 16545   0.471E-01    0.107E-01
DAV:   7    -0.702546375515E+03   -0.57510E-04   -0.64166E-04 11235   0.219E-01    0.913E-02
DAV:   8    -0.702546413094E+03   -0.37579E-04   -0.36055E-04 10710   0.596E-01    0.652E-02
DAV:   9    -0.702546508130E+03   -0.95036E-04   -0.31556E-04 13485   0.342E-01    0.487E-02
DAV:  10    -0.702546413388E+03    0.94742E-04   -0.14035E-04 10560   0.351E-01    0.303E-02
DAV:  11    -0.702546394824E+03    0.18564E-04   -0.21471E-05  7695   0.146E-01    0.210E-02
DAV:  12    -0.702546374469E+03    0.20354E-04   -0.18056E-05  7005   0.139E-01    0.125E-02
DAV:  13    -0.702546368982E+03    0.54880E-05   -0.72386E-06  6510   0.537E-02
   1 F= -.70254637E+03 E0= -.70254637E+03  d E =-.633225E-27

S9, as DFT relaxed it:
P1; a 7.404, b 9.108, c 12.584, α 87.3, β 85.2, γ 66.6
K 0.897 0.599 0.457
Tl 0.554 0.949 0.458
Tl 0.899 0.601 0.959
Zn 0.901 0.869 0.716
Zn 0.227 0.007 0.193
Zn 0.397 0.868 0.713
Zn 0.728 0.004 0.199
Zn 0.238 0.532 0.716
Zn 0.555 0.672 0.199
Zn 0.732 0.534 0.714
Zn 0.063 0.671 0.204
Zn 0.562 0.201 0.722
Zn 0.893 0.336 0.202
Zn 0.061 0.203 0.715
Zn 0.393 0.339 0.202
Ag 0.567 0.427 0.962
Ag 0.232 0.266 0.459
Ag 0.563 0.929 0.954
Ag 0.896 0.102 0.958
Ag 0.226 0.776 0.953
Ag 0.229 0.272 0.960
Au 0.065 0.940 0.455
Au 0.395 0.596 0.457
Au 0.731 0.271 0.461
F 0.867 0.361 0.821
F 0.193 0.488 0.309
F 0.917 0.342 0.362
F 0.261 0.532 0.871
F 0.600 0.967 0.725
F 0.529 0.904 0.184
F 0.899 0.325 0.044
F 0.904 0.848 0.557
F 0.597 0.709 0.610
F 0.584 0.178 0.094
F 0.255 0.777 0.219
F 0.202 0.766 0.700
F 0.207 0.027 0.820
F 0.528 0.164 0.304
F 0.225 0.031 0.353
F 0.555 0.192 0.878
F 0.936 0.634 0.731
F 0.858 0.571 0.187
F 0.238 0.008 0.037
F 0.223 0.512 0.556
F 0.937 0.380 0.609
F 0.923 0.844 0.094
F 0.594 0.437 0.216
F 0.537 0.431 0.699
F 0.545 0.699 0.821
F 0.862 0.825 0.304
F 0.568 0.678 0.359
F 0.889 0.882 0.872
F 0.260 0.302 0.738
F 0.193 0.240 0.180
F 0.535 0.674 0.045
F 0.541 0.205 0.561
F 0.256 0.051 0.611
F 0.250 0.513 0.097
F 0.927 0.104 0.214
F 0.862 0.103 0.700
K has 8 F at 2.63–2.71 Å; Tl has 8 or 10 F at 2.65–3.07 Å; Zn has 6 F at 1.96–2.08 Å; Ag has 5 to 8 F at 2.34–2.81 Å (uncounted ones from 2.89); Au has 2 F at 2.04–2.05 Å.

The relaxation of S9 on the coarser k-mesh, printed by the script:
step   energy/eV  volume/Å³  force/(eV/Å)  pressure/GPa  cycles
   1  -702.50856    779.348        0.3564          0.18      12
   2  -702.56012    775.807        0.0309         0.012      14

VASP's OSZICAR for S9, on the final 4×3×2 k-mesh:
       N       E                     dE             d eps       ncg     rms          rms(c)
DAV:   1    -0.703064769280E+03   -0.70306E+03   -0.14024E+01 16125   0.217E+01    0.746E+00
DAV:   2    -0.702563263615E+03    0.50151E+00   -0.20024E+00 16200   0.208E+01    0.458E+00
DAV:   3    -0.702557399134E+03    0.58645E-02   -0.41124E-01 19380   0.763E+00    0.252E+00
DAV:   4    -0.702551492159E+03    0.59070E-02   -0.72179E-02 16800   0.512E+00    0.303E-01
DAV:   5    -0.702550699274E+03    0.79289E-03   -0.10572E-02 15555   0.245E+00    0.119E-01
DAV:   6    -0.702551365455E+03   -0.66618E-03   -0.42756E-03 16200   0.450E-01    0.110E-01
DAV:   7    -0.702551400635E+03   -0.35180E-04   -0.41046E-04 11430   0.161E-01    0.946E-02
DAV:   8    -0.702551422284E+03   -0.21650E-04   -0.24649E-04 10515   0.460E-01    0.597E-02
DAV:   9    -0.702551480256E+03   -0.57972E-04   -0.19704E-04 12990   0.213E-01    0.367E-02
DAV:  10    -0.702551412349E+03    0.67907E-04   -0.10497E-04  9735   0.310E-01    0.209E-02
DAV:  11    -0.702551405974E+03    0.63754E-05   -0.82227E-06  7110   0.782E-02
   1 F= -.70255141E+03 E0= -.70255141E+03  d E =-.255208E-40

S11, as DFT relaxed it:
P1; a 7.395, b 9.091, c 12.707, α 86.0, β 84.6, γ 66.8
K 0.501 0.000 0.502
Tl 0.160 0.844 0.999
Tl 0.507 0.491 0.999
Zn 0.506 0.756 0.264
Zn 0.830 0.909 0.735
Zn 0.001 0.757 0.257
Zn 0.329 0.910 0.740
Zn 0.839 0.422 0.263
Zn 0.162 0.576 0.737
Zn 0.338 0.423 0.259
Zn 0.665 0.576 0.742
Zn 0.169 0.092 0.265
Zn 0.498 0.244 0.735
Zn 0.670 0.091 0.261
Zn 0.999 0.243 0.743
Ag 0.163 0.343 0.498
Ag 0.827 0.164 0.005
Ag 0.152 0.826 0.484
Ag 0.502 0.503 0.502
Ag 0.839 0.658 0.502
Ag 0.850 0.174 0.514
Au 0.667 0.839 0.000
Au 0.999 0.494 0.001
Au 0.334 0.166 0.000
F 0.473 0.247 0.365
F 0.802 0.391 0.845
F 0.518 0.234 0.895
F 0.837 0.427 0.419
F 0.202 0.858 0.275
F 0.130 0.810 0.727
F 0.503 0.257 0.579
F 0.503 0.753 0.106
F 0.200 0.603 0.157
F 0.186 0.089 0.636
F 0.862 0.677 0.756
F 0.806 0.655 0.244
F 0.812 0.907 0.363
F 0.130 0.065 0.846
F 0.826 0.929 0.894
F 0.163 0.094 0.420
F 0.539 0.521 0.274
F 0.463 0.478 0.730
F 0.844 0.903 0.580
F 0.839 0.402 0.104
F 0.540 0.266 0.155
F 0.524 0.751 0.635
F 0.199 0.342 0.755
F 0.138 0.325 0.247
F 0.146 0.583 0.365
F 0.469 0.734 0.844
F 0.161 0.583 0.897
F 0.497 0.748 0.419
F 0.868 0.189 0.282
F 0.799 0.143 0.719
F 0.165 0.576 0.583
F 0.151 0.097 0.105
F 0.864 0.945 0.155
F 0.856 0.421 0.637
F 0.530 0.011 0.744
F 0.469 0.990 0.251
K has 8 F at 2.60–2.70 Å; Tl has 8 F at 2.66–2.81 Å; Zn has 6 F at 1.96–2.07 Å; Ag has 4 to 8 F at 2.35–2.78 Å (uncounted ones from 2.84); Au has 2 F at 2.04–2.05 Å.

The relaxation of S11 on the coarser k-mesh, printed by the script:
step   energy/eV  volume/Å³  force/(eV/Å)  pressure/GPa  cycles
   1  -702.35637     784.12        0.3605         0.192      12
   2  -702.40432    781.396         0.037         0.009      15

VASP's OSZICAR for S11, on the final 4×3×2 k-mesh:
       N       E                     dE             d eps       ncg     rms          rms(c)
DAV:   1    -0.702918465936E+03   -0.70292E+03   -0.12403E+01 16320   0.146E+01    0.612E+00
DAV:   2    -0.702422762386E+03    0.49570E+00   -0.19840E+00 18240   0.135E+01    0.484E+00
DAV:   3    -0.702400497034E+03    0.22265E-01   -0.43143E-01 17220   0.775E+00    0.325E+00
DAV:   4    -0.702406284784E+03   -0.57878E-02   -0.13729E-01 15465   0.962E+00    0.113E+00
DAV:   5    -0.702392951848E+03    0.13333E-01   -0.36959E-02 15825   0.499E+00    0.246E-01
DAV:   6    -0.702392887041E+03    0.64808E-04   -0.16064E-02 18165   0.151E+00    0.115E-01
DAV:   7    -0.702393389875E+03   -0.50283E-03   -0.38354E-03 14550   0.648E-01    0.769E-02
DAV:   8    -0.702393277517E+03    0.11236E-03   -0.12376E-03 11535   0.959E-01    0.316E-02
DAV:   9    -0.702393257431E+03    0.20086E-04   -0.30386E-04 13035   0.112E-01    0.166E-02
DAV:  10    -0.702393243116E+03    0.14315E-04   -0.30920E-05  8235   0.168E-01
   1 F= -.70239324E+03 E0= -.70239324E+03  d E =-.449421E-50

S16, as DFT relaxed it:
P-1; a 7.403, b 9.097, c 12.673, α 85.3, β 86.8, γ 66.8
K 1h 0.500 0.500 0.500
Tl 2i 0.172 0.821 0.001
Zn 2i 0.856 0.412 0.264
Zn 2i 0.808 0.921 0.739
Zn 2i 0.358 0.410 0.259
Zn 2i 0.309 0.923 0.744
Zn 2i 0.528 0.746 0.265
Zn 2i 0.029 0.742 0.263
Ag 2i 0.155 0.334 0.505
Ag 2i 0.168 0.856 0.515
Ag 1f 0.500 0.000 0.500
Ag 1e 0.500 0.500 0.000
Au 1c 0.000 0.500 0.000
Au 2i 0.335 0.171 0.998
F 2i 0.517 0.228 0.363
F 2i 0.120 0.078 0.842
F 2i 0.817 0.923 0.898
F 2i 0.860 0.386 0.421
F 2i 0.557 0.513 0.281
F 2i 0.108 0.822 0.735
F 2i 0.468 0.245 0.581
F 2i 0.822 0.431 0.104
F 2i 0.542 0.270 0.153
F 2i 0.151 0.099 0.634
F 2i 0.846 0.686 0.754
F 2i 0.188 0.078 0.416
F 2i 0.173 0.357 0.744
F 2i 0.491 0.981 0.243
F 2i 0.180 0.557 0.367
F 2i 0.783 0.406 0.843
F 2i 0.486 0.268 0.894
F 2i 0.228 0.843 0.275
K has 8 F at 2.55–2.83 Å; Tl has 8 F at 2.67–2.87 Å; Zn has 6 F at 1.96–2.07 Å; Ag has 6 to 8 F at 2.34–2.88 Å (uncounted ones from 2.81); Au has 2 F at 2.04–2.05 Å.

The relaxation of S16 on the coarser k-mesh, printed by the script:
step   energy/eV  volume/Å³  force/(eV/Å)  pressure/GPa  cycles
   1  -702.34762     784.91         0.354         0.213      12
   2  -702.31711    770.436        0.3598         1.634      14
   3   -702.4034    781.272        0.0251        -0.003      15

VASP's OSZICAR for S16, on the final 4×3×2 k-mesh:
       N       E                     dE             d eps       ncg     rms          rms(c)
DAV:   1    -0.702949482117E+03   -0.70295E+03   -0.12954E+01 16845   0.199E+01    0.655E+00
DAV:   2    -0.702437464533E+03    0.51202E+00   -0.24030E+00 18255   0.209E+01    0.516E+00
DAV:   3    -0.702397425447E+03    0.40039E-01   -0.50690E-01 17385   0.105E+01    0.327E+00
DAV:   4    -0.702400732608E+03   -0.33072E-02   -0.10546E-01 15645   0.733E+00    0.107E+00
DAV:   5    -0.702391838941E+03    0.88937E-02   -0.34686E-02 15240   0.481E+00    0.170E-01
DAV:   6    -0.702392723205E+03   -0.88426E-03   -0.15531E-02 16950   0.782E-01    0.120E-01
DAV:   7    -0.702393000657E+03   -0.27745E-03   -0.30432E-03 13845   0.833E-01    0.556E-02
DAV:   8    -0.702393009648E+03   -0.89909E-05   -0.46495E-04 12900   0.534E-01    0.254E-02
DAV:   9    -0.702393021695E+03   -0.12047E-04   -0.14209E-04 12435   0.106E-01
   1 F= -.70239302E+03 E0= -.70239302E+03  d E =-.108081E-21

S21, as DFT relaxed it:
P1; a 7.449, b 9.096, c 12.521, α 86.9, β 85.8, γ 66.4
K 0.230 0.270 0.453
Tl 0.897 0.590 0.952
Tl 0.233 0.779 0.952
Zn 0.241 0.526 0.707
Zn 0.227 0.017 0.199
Zn 0.737 0.526 0.702
Zn 0.724 0.015 0.206
Zn 0.571 0.192 0.710
Zn 0.554 0.679 0.201
Zn 0.069 0.194 0.701
Zn 0.053 0.680 0.204
Zn 0.899 0.861 0.709
Zn 0.886 0.344 0.201
Zn 0.405 0.862 0.704
Zn 0.387 0.347 0.203
Ag 0.562 0.426 0.962
Ag 0.572 0.929 0.455
Ag 0.579 0.948 0.974
Ag 0.897 0.106 0.948
Ag 0.889 0.612 0.454
Ag 0.225 0.264 0.935
Au 0.394 0.607 0.454
Au 0.729 0.269 0.455
Au 0.067 0.932 0.453
F 0.936 0.379 0.598
F 0.525 0.163 0.308
F 0.251 0.011 0.360
F 0.271 0.500 0.863
F 0.941 0.626 0.724
F 0.526 0.912 0.185
F 0.885 0.325 0.044
F 0.211 0.528 0.548
F 0.269 0.038 0.598
F 0.576 0.188 0.096
F 0.253 0.784 0.210
F 0.540 0.424 0.684
F 0.880 0.348 0.811
F 0.855 0.829 0.310
F 0.574 0.689 0.360
F 0.569 0.193 0.868
F 0.271 0.292 0.715
F 0.855 0.577 0.185
F 0.240 0.036 0.039
F 0.564 0.172 0.547
F 0.217 0.027 0.811
F 0.903 0.857 0.098
F 0.587 0.445 0.217
F 0.871 0.094 0.691
F 0.555 0.682 0.808
F 0.189 0.503 0.309
F 0.892 0.367 0.362
F 0.874 0.883 0.867
F 0.601 0.961 0.719
F 0.184 0.251 0.196
F 0.556 0.673 0.045
F 0.889 0.850 0.549
F 0.604 0.710 0.598
F 0.242 0.520 0.097
F 0.928 0.109 0.220
F 0.201 0.762 0.700
K has 8 F at 2.63–2.65 Å; Tl has 8 F at 2.55–3.03 Å (uncounted ones from 3.09); Zn has 6 F at 1.96–2.10 Å; Ag has 6 to 8 F at 2.35–2.80 Å (uncounted ones from 2.85); Au has 2 F at 2.04–2.06 Å.

The relaxation of S21 on the coarser k-mesh, printed by the script:
step   energy/eV  volume/Å³  force/(eV/Å)  pressure/GPa  cycles
   1  -702.41161    777.554        0.3525         0.211      12
   2  -702.45665    774.952         0.032        -0.015      14

VASP's OSZICAR for S21, on the final 4×3×2 k-mesh:
       N       E                     dE             d eps       ncg     rms          rms(c)
DAV:   1    -0.702913422813E+03   -0.70291E+03   -0.13281E+01 16050   0.193E+01    0.722E+00
DAV:   2    -0.702467649910E+03    0.44577E+00   -0.17910E+00 16740   0.185E+01    0.460E+00
DAV:   3    -0.702453782161E+03    0.13868E-01   -0.44400E-01 17865   0.100E+01    0.245E+00
DAV:   4    -0.702448453077E+03    0.53291E-02   -0.10533E-01 16065   0.749E+00    0.401E-01
DAV:   5    -0.702446933453E+03    0.15196E-02   -0.16147E-02 15540   0.313E+00    0.108E-01
DAV:   6    -0.702447721856E+03   -0.78840E-03   -0.61779E-03 17145   0.590E-01    0.122E-01
DAV:   7    -0.702447838278E+03   -0.11642E-03   -0.11976E-03 11385   0.286E-01    0.108E-01
DAV:   8    -0.702447865505E+03   -0.27227E-04   -0.50500E-04 10890   0.663E-01    0.800E-02
DAV:   9    -0.702448127837E+03   -0.26233E-03   -0.84750E-04 12525   0.731E-01    0.728E-02
DAV:  10    -0.702448007234E+03    0.12060E-03   -0.26560E-04 12765   0.361E-01    0.551E-02
DAV:  11    -0.702447908247E+03    0.98988E-04   -0.10831E-04 10080   0.369E-01    0.344E-02
DAV:  12    -0.702447874194E+03    0.34052E-04   -0.98360E-05 11460   0.246E-01    0.176E-02
DAV:  13    -0.702447877499E+03   -0.33044E-05   -0.15558E-05  6705   0.255E-02
   1 F= -.70244788E+03 E0= -.70244788E+03  d E =-.756568E-11

S30, as DFT relaxed it:
P-1; a 7.405, b 9.152, c 12.528, α 89.4, β 85.6, γ 66.2
K 1a 0.000 0.000 0.000
Tl 1h 0.500 0.500 0.500
Tl 1b 0.000 0.000 0.500
Zn 2i 0.735 0.262 0.752
Zn 2i 0.237 0.261 0.755
Zn 2i 0.732 0.927 0.745
Zn 2i 0.257 0.406 0.260
Zn 2i 0.237 0.928 0.751
Zn 2i 0.766 0.403 0.251
Ag 2i 0.497 0.173 0.504
Ag 2i 0.999 0.658 0.998
Ag 2i 0.978 0.681 0.478
Au 2i 0.496 0.338 0.004
Au 1d 0.500 0.000 0.000
F 2i 0.187 0.110 0.856
F 2i 0.240 0.740 0.090
F 2i 0.743 0.258 0.595
F 2i 0.938 0.361 0.733
F 2i 0.295 0.070 0.411
F 2i 0.190 0.773 0.855
F 2i 0.735 0.911 0.356
F 2i 0.463 0.503 0.243
F 2i 0.536 0.160 0.768
F 2i 0.811 0.555 0.143
F 2i 0.234 0.419 0.099
F 2i 0.934 0.026 0.739
F 2i 0.062 0.302 0.270
F 2i 0.761 0.905 0.906
F 2i 0.267 0.758 0.641
F 2i 0.738 0.583 0.354
F 2i 0.465 0.177 0.237
F 2i 0.766 0.592 0.581
K has 8 F at 2.62–2.64 Å; Tl has 8 or 10 F at 2.58–3.10 Å; Zn has 6 F at 1.96–2.07 Å; Ag has 6 to 8 F at 2.34–2.76 Å (uncounted ones from 2.85); Au has 2 F at 2.04–2.06 Å.

The relaxation of S30 on the coarser k-mesh, printed by the script:
step   energy/eV  volume/Å³  force/(eV/Å)  pressure/GPa  cycles
   1  -702.38583    778.436        0.3483         0.199      10
   2   -702.4382    774.849        0.0493        -0.007      14
   3  -702.44305    774.317        0.0179         0.086      12

VASP's OSZICAR for S30, on the final 4×3×2 k-mesh:
       N       E                     dE             d eps       ncg     rms          rms(c)
DAV:   1    -0.702916853515E+03   -0.70292E+03   -0.13613E+01 16260   0.204E+01    0.739E+00
DAV:   2    -0.702451420697E+03    0.46543E+00   -0.18986E+00 16440   0.193E+01    0.464E+00
DAV:   3    -0.702441439961E+03    0.99807E-02   -0.38871E-01 18915   0.842E+00    0.245E+00
DAV:   4    -0.702435931171E+03    0.55088E-02   -0.80367E-02 17085   0.600E+00    0.287E-01
DAV:   5    -0.702435030997E+03    0.90017E-03   -0.13108E-02 15765   0.270E+00    0.102E-01
DAV:   6    -0.702435690097E+03   -0.65910E-03   -0.48648E-03 16305   0.446E-01    0.110E-01
DAV:   7    -0.702435746725E+03   -0.56628E-04   -0.55509E-04 11850   0.207E-01    0.755E-02
DAV:   8    -0.702435840215E+03   -0.93491E-04   -0.40878E-04 10845   0.603E-01    0.262E-02
DAV:   9    -0.702435835898E+03    0.43170E-05   -0.12180E-04 12570   0.203E-01
   1 F= -.70243584E+03 E0= -.70243584E+03  d E =-.110212E-25

S44, as DFT relaxed it:
P1; a 7.445, b 9.097, c 12.471, α 87.1, β 86.3, γ 66.3
K 0.224 0.772 0.958
Tl 0.559 0.955 0.956
Tl 0.887 0.591 0.953
Zn 0.906 0.865 0.708
Zn 0.212 0.017 0.201
Zn 0.405 0.862 0.704
Zn 0.715 0.014 0.209
Zn 0.238 0.526 0.713
Zn 0.545 0.679 0.206
Zn 0.736 0.529 0.705
Zn 0.045 0.681 0.209
Zn 0.570 0.198 0.707
Zn 0.881 0.346 0.207
Zn 0.072 0.195 0.706
Zn 0.381 0.349 0.211
Ag 0.562 0.424 0.967
Ag 0.225 0.272 0.458
Ag 0.895 0.121 0.944
Ag 0.558 0.938 0.456
Ag 0.893 0.606 0.458
Ag 0.232 0.279 0.971
Au 0.060 0.939 0.455
Au 0.390 0.606 0.459
Au 0.726 0.272 0.457
F 0.550 0.685 0.813
F 0.515 0.163 0.314
F 0.236 0.026 0.362
F 0.907 0.886 0.863
F 0.604 0.964 0.723
F 0.512 0.914 0.187
F 0.883 0.335 0.050
F 0.885 0.852 0.549
F 0.605 0.712 0.600
F 0.564 0.192 0.101
F 0.244 0.783 0.217
F 0.206 0.759 0.696
F 0.884 0.354 0.814
F 0.845 0.831 0.314
F 0.565 0.693 0.365
F 0.259 0.509 0.871
F 0.938 0.631 0.726
F 0.846 0.580 0.191
F 0.191 0.036 0.044
F 0.215 0.518 0.552
F 0.937 0.379 0.601
F 0.901 0.858 0.101
F 0.582 0.444 0.227
F 0.538 0.430 0.688
F 0.219 0.018 0.813
F 0.181 0.501 0.315
F 0.903 0.360 0.367
F 0.571 0.209 0.865
F 0.271 0.293 0.724
F 0.181 0.251 0.190
F 0.543 0.658 0.051
F 0.548 0.184 0.547
F 0.270 0.043 0.599
F 0.233 0.522 0.101
F 0.912 0.114 0.227
F 0.869 0.101 0.688
K has 8 F at 2.51–2.81 Å; Tl has 8 or 9 F at 2.56–3.05 Å (uncounted ones from 3.11); Zn has 6 F at 1.95–2.09 Å; Ag has 6 to 8 F at 2.37–2.85 Å (uncounted ones from 2.85); Au has 2 F at 2.05–2.06 Å.

The relaxation of S44 on the coarser k-mesh, printed by the script:
step   energy/eV  volume/Å³  force/(eV/Å)  pressure/GPa  cycles
   1  -702.34336    774.984        0.3501         0.178      11
   2  -702.39216    771.734        0.0371         0.026      14

VASP's OSZICAR for S44, on the final 4×3×2 k-mesh:
       N       E                     dE             d eps       ncg     rms          rms(c)
DAV:   1    -0.703052746910E+03   -0.70305E+03   -0.14167E+01 16395   0.219E+01    0.697E+00
DAV:   2    -0.702417427052E+03    0.63532E+00   -0.27128E+00 17550   0.241E+01    0.484E+00
DAV:   3    -0.702385226679E+03    0.32200E-01   -0.60762E-01 17610   0.121E+01    0.302E+00
DAV:   4    -0.702386798316E+03   -0.15716E-02   -0.11987E-01 15855   0.719E+00    0.879E-01
DAV:   5    -0.702380641625E+03    0.61567E-02   -0.30485E-02 15225   0.467E+00    0.151E-01
DAV:   6    -0.702381700784E+03   -0.10592E-02   -0.14700E-02 16275   0.737E-01    0.112E-01
DAV:   7    -0.702381873645E+03   -0.17286E-03   -0.25430E-03 14205   0.798E-01    0.530E-02
DAV:   8    -0.702381885158E+03   -0.11514E-04   -0.37409E-04 13050   0.446E-01    0.340E-02
DAV:   9    -0.702381888127E+03   -0.29689E-05   -0.56857E-05  9570   0.893E-02
   1 F= -.70238189E+03 E0= -.70238189E+03  d E =-.363612E-19
